# A search for the first reaction for F1-1: Cs6SrCaEuHg2PbCl18

Its self-consistent runs, the preliminary ones and those for corrections included. Energies and band edges depend on the cutoff and k-points, and different programs and functionals share no zero
| Program | Functional | Cutoff (eV) | Cell | Å³/atom | k-points | Energy (eV) | Pressure (GPa) | Largest force (eV/Å) |
| --- | --- | --- | --- | --- | --- | --- | --- | --- |
| VASP | r2scan+rvv10 (spin) | 500 | Cl10Eu4 | 25.469 | 6 | −250.91174 |  | 0.0687 |
| VASP | r2scan+rvv10 (spin) | 600 | Cl10Eu4 | 24.952 | 12 | −251.00102 | −0.020 | 0.0089 |
| VASP | r2scan+rvv10 (spin) | 500 | Cl10Eu4 | 24.952 | 17 | −250.91765 |  | 0.0137 |
| VASP | r2scan+rvv10 (spin) | 500 | Cl10Eu4 | 24.952 | 17 | −250.93567 |  | 0.0099 |
| VASP | r2scan+rvv10 (spin) | 500 | Cl10Eu4 | 24.952 | 17 | −250.92375 |  | 0.0104 |
| VASP | r2scan+rvv10 (spin) | 500 | Cl10Eu4 | 24.952 | 17 | −250.91380 |  | 0.0112 |
| VASP | r2scan+rvv10 (spin) | 600 | Cl10Eu4 | 24.952 | 50 | −251.00104 | 0.069 | 0.0091 |
| VASP | r2scan+rvv10 (spin) | 500 | Hg2Cl2 | 28.271 | 12 | −111.72820 |  | 0.0287 |
| VASP | r2scan+rvv10 | 600 | Hg2Cl2 | 26.911 | 8 | −111.76092 | −0.021 | 0.0008 |
| VASP | r2scan+rvv10 | 600 | Hg2Cl2 | 26.911 | 27 | −111.76523 | 0.081 | 0.0091 |
| VASP | r2scan+rvv10 (spin) | 500 | Cs3Ca2Cl7 | 34.014 | 6 | −173.65631 |  | 0.0174 |
| VASP | r2scan+rvv10 | 600 | Cs3Ca2Cl7 | 33.076 | 3 | −173.69367 | 0.016 | 0.0057 |
| VASP | r2scan+rvv10 | 600 | Cs3Ca2Cl7 | 33.076 | 12 | −173.69771 | 0.052 | 0.0048 |
| VASP | r2scan+rvv10 (spin) | 500 | Cs9Hg9Cl27 | 33.381 | 3 | −895.74312 |  | 0.1172 |
| VASP | r2scan+rvv10 | 600 | Cs9Hg9Cl27 | 30.974 | 2 | −896.28238 | 0.041 | 0.0135 |
| VASP | r2scan+rvv10 | 600 | Cs9Hg9Cl27 | 30.974 | 6 | −896.29569 | 0.075 | 0.0198 |
| VASP | r2scan+rvv10 (spin) | 500 | Cs8Pb2Cl12 | 38.273 | 4 | −436.10275 |  | 0.0208 |
| VASP | r2scan+rvv10 | 600 | Cs8Pb2Cl12 | 36.974 | 2 | −436.16967 | 0.024 | 0.0078 |
| VASP | r2scan+rvv10 | 600 | Cs8Pb2Cl12 | 36.974 | 8 | −436.17145 | 0.057 | 0.0096 |
| VASP | r2scan+rvv10 (spin) | 500 | Cs2Pb4Cl10 | 31.418 | 5 | −359.18759 |  | 0.0124 |
| VASP | r2scan+rvv10 | 600 | Cs2Pb4Cl10 | 29.611 | 4 | −359.29524 | 0.028 | 0.0012 |
| VASP | r2scan+rvv10 | 600 | Cs2Pb4Cl10 | 29.611 | 12 | −359.29853 | 0.067 | 0.0021 |
| VASP | r2scan+rvv10 (spin) | 500 | Sr8Cs4Cl20 | 29.747 | 5 | −465.35392 |  | 0.0414 |
| VASP | r2scan+rvv10 | 600 | Sr8Cs4Cl20 | 28.901 | 3 | −465.44732 | 0.005 | 0.0069 |
| VASP | r2scan+rvv10 | 600 | Sr8Cs4Cl20 | 28.901 | 11 | −465.45145 | 0.061 | 0.0065 |
| VASP | r2scan+rvv10 (spin) | 500 | Cs1Ca1Cl3 | 31.678 | 13 | −68.51981 |  | 0.0260 |
| VASP | r2scan+rvv10 | 600 | Cs1Ca1Cl3 | 30.913 | 9 | −68.52860 | 0.010 | 0.0073 |
| VASP | r2scan+rvv10 | 600 | Cs1Ca1Cl3 | 30.913 | 44 | −68.53959 | 0.016 | 0.0076 |
| VASP | r2scan+rvv10 (spin) | 500 | Cs2Hg1Cl4 | 35.079 | 8 | −136.21806 |  | 0.0191 |
| VASP | r2scan+rvv10 | 600 | Cs2Hg1Cl4 | 34.041 | 5 | −136.23452 | 0.016 | 0.0030 |
| VASP | r2scan+rvv10 | 600 | Cs2Hg1Cl4 | 34.041 | 18 | −136.24742 | 0.041 | 0.0038 |
| VASP | r2scan+rvv10 (spin) | 500 | Si10O16 | 19.037 | 7 | −242.55733 |  | 0.3786 |
| VASP | r2scan+rvv10 | 600 | Si10O16 | 17.386 | 6 | −242.94492 | 0.228 | 0.4389 |
| VASP | r2scan+rvv10 | 600 | Si10O16 | 17.160 | 7 | −242.96254 | −0.010 | 0.0391 |
| VASP | r2scan+rvv10 | 600 | Si10O16 | 17.160 | 26 | −242.96273 | −0.006 | 0.0388 |
| VASP | r2scan+rvv10 (spin) | 500 | Si12O26 | 24.976 | 4 | −353.94019 |  | 2.5350 |
| VASP | r2scan+rvv10 (spin) | 600 | Si12O26 | 21.079 | 4 | −354.52089 | −0.001 | 0.0168 |
| VASP | r2scan+rvv10 (spin) | 600 | Si12O26 | 21.025 | 4 | −354.52004 | 0.011 | 0.0130 |
| VASP | r2scan+rvv10 | 500 | Si12O26 | 21.025 | 4 | −350.94095 |  | 1.7825 |
| VASP | r2scan+rvv10 (spin) | 500 | Si12O26 | 21.025 | 4 | −354.55614 |  | 0.0169 |
| VASP | r2scan+rvv10 (spin) | 500 | Si12O26 | 21.025 | 4 | −354.55137 |  | 0.0294 |
| VASP | r2scan+rvv10 (spin) | 500 | Si12O26 | 21.025 | 4 | −354.55237 |  | 0.0202 |
| VASP | r2scan+rvv10 (spin) | 500 | Si12O26 | 21.025 | 4 | −354.55358 |  | 0.0220 |
| VASP | r2scan+rvv10 (spin) | 600 | Si12O26 | 21.025 | 13 | −354.52005 | 0.000 | 0.0125 |
| VASP | r2scan+rvv10 (spin) | 500 | Si12O26 | 24.976 | 7 | −353.94161 |  | 2.5230 |
| VASP | r2scan+rvv10 (spin) | 500 | Si12O26 | 24.976 | 7 | −353.94149 |  | 2.5224 |
| VASP | r2scan+rvv10 (spin) | 500 | Si12O26 | 24.976 | 7 | −353.94225 |  | 2.5099 |
| VASP | r2scan+rvv10 (spin) | 500 | Si12O26 | 24.976 | 7 | −353.94192 |  | 2.5092 |
| VASP | r2scan+rvv10 (spin) | 600 | Si12O26 | 21.129 | 4 | −354.51616 | −0.053 | 0.0229 |
| VASP | r2scan+rvv10 (spin) | 600 | Si12O26 | 21.029 | 4 | −354.51549 | 0.018 | 0.0111 |
| VASP | r2scan+rvv10 (spin) | 500 | Si3O6 | 12.652 | 13 | −88.07432 |  | 0.0494 |
| VASP | r2scan+rvv10 | 600 | Si3O6 | 12.206 | 7 | −88.09408 | −0.076 | 0.0245 |
| VASP | r2scan+rvv10 | 600 | Si3O6 | 12.206 | 27 | −88.09413 | −0.072 | 0.0242 |
| VASP | r2scan+rvv10 (spin) | 500 | Si3O6 | 12.651 | 13 | −88.07486 |  | 0.0478 |
| VASP | r2scan+rvv10 | 600 | Si3O6 | 12.202 | 7 | −88.09402 | −0.085 | 0.0251 |
| VASP | r2scan+rvv10 | 600 | Si3O6 | 12.202 | 27 | −88.09409 | −0.086 | 0.0251 |
| VASP | r2scan+rvv10 (spin) | 500 | Si6O12 | 12.727 | 9 | −176.09849 |  | 0.1143 |
| VASP | r2scan+rvv10 | 600 | Si6O12 | 12.127 | 9 | −176.16786 | 0.059 | 0.0090 |
| VASP | r2scan+rvv10 | 600 | Si6O12 | 12.127 | 35 | −176.16774 | 0.035 | 0.0101 |
| VASP | r2scan+rvv10 (spin) | 500 | Si8Cl8O12 | 22.863 | 6 | −252.96964 |  | 0.0405 |
| VASP | r2scan+rvv10 | 600 | Si8Cl8O12 | 19.213 | 4 | −253.33330 | 0.009 | 0.0055 |
| VASP | r2scan+rvv10 | 600 | Si8Cl8O12 | 19.232 | 4 | −253.33463 | −0.005 | 0.0049 |
| VASP | r2scan+rvv10 | 600 | Si8Cl8O12 | 19.232 | 12 | −253.33526 | 0.006 | 0.0057 |
| VASP | r2scan+rvv10 (spin) | 500 | Cs1Ca1Cl3 | 31.612 | 9 | −68.52266 |  | 0.0028 |
| VASP | r2scan+rvv10 | 600 | Cs1Ca1Cl3 | 30.878 | 6 | −68.53673 | 0.002 | 0.0006 |
| VASP | r2scan+rvv10 | 600 | Cs1Ca1Cl3 | 30.878 | 24 | −68.53969 | 0.051 | 0.0006 |
| VASP | r2scan+rvv10 (spin) | 500 | Cs3Hg2Cl7 | 32.853 | 6 | −235.77819 |  | 0.1191 |
| VASP | r2scan+rvv10 | 600 | Cs3Hg2Cl7 | 31.894 | 3 | −235.82492 | 0.030 | 0.0064 |
| VASP | r2scan+rvv10 | 600 | Cs3Hg2Cl7 | 31.894 | 12 | −235.83701 | 0.077 | 0.0073 |
| VASP | r2scan+rvv10 (spin) | 500 | Cs12Hg4Cl20 | 36.465 | 4 | −691.09838 |  | 0.0801 |
| VASP | r2scan+rvv10 | 600 | Cs12Hg4Cl20 | 34.836 | 3 | −691.29934 | 0.009 | 0.0058 |
| VASP | r2scan+rvv10 | 600 | Cs12Hg4Cl20 | 34.836 | 10 | −691.30160 | 0.054 | 0.0037 |
